# A search for the easiest sulfiding for F2-1: Cs15Na3Nb2V2AsPO24

Its self-consistent runs, the preliminary ones and those for corrections included. Energies and band edges depend on the cutoff and k-points, and different programs and functionals share no zero
| Program | Functional | Cutoff (eV) | Cell | Å³/atom | k-points | Energy (eV) | Pressure (GPa) | Largest force (eV/Å) |
| --- | --- | --- | --- | --- | --- | --- | --- | --- |
| VASP | r2scan+rvv10 (spin) | 500 | Cs12As4O16 | 23.430 | 5 | −525.66112 |  | 0.0414 |
| VASP | r2scan+rvv10 | 600 | Cs12As4O16 | 22.895 | 3 | −525.65860 | 0.043 | 0.0133 |
| VASP | r2scan+rvv10 | 600 | Cs12As4O16 | 22.895 | 12 | −525.66945 | 0.017 | 0.0095 |
| VASP | r2scan+rvv10 (spin) | 500 | Cs12Nb4O16 | 24.878 | 5 | −588.49510 |  | 0.0682 |
| VASP | r2scan+rvv10 | 600 | Cs12Nb4O16 | 24.163 | 4 | −588.59347 | 0.009 | 0.0232 |
| VASP | r2scan+rvv10 | 600 | Cs12Nb4O16 | 24.163 | 12 | −588.59576 | 0.011 | 0.0218 |
| VASP | r2scan+rvv10 (spin) | 500 | Cs4Na2P2O8 | 18.113 | 10 | −214.51287 |  | 0.0725 |
| VASP | r2scan+rvv10 | 600 | Cs4Na2P2O8 | 17.588 | 6 | −214.56288 | −0.027 | 0.0386 |
| VASP | r2scan+rvv10 | 600 | Cs4Na2P2O8 | 17.588 | 25 | −214.56293 | −0.001 | 0.0360 |
| VASP | r2scan+rvv10 (spin) | 500 | Cs4Na2V2O8 | 19.422 | 8 | −228.26300 |  | 0.3905 |
| VASP | r2scan+rvv10 | 600 | Cs4Na2V2O8 | 18.860 | 6 | −228.35001 | −0.008 | 0.0118 |
| VASP | r2scan+rvv10 | 600 | Cs4Na2V2O8 | 18.860 | 25 | −228.34978 | 0.032 | 0.0112 |
| VASP | r2scan+rvv10 | 600 | S1H2 | 650.000 | 1 | −14.82476 | −0.001 | 0.0002 |
| VASP | r2scan+rvv10 | 600 | O1H2 | 650.000 | 1 | −15.06426 | −0.002 | 0.0012 |
| VASP | r2scan+rvv10 | 600 | O1H2 | 650.000 | 1 | −15.06427 | −0.002 | 0.0012 |
| VASP | r2scan+rvv10 (spin) | 500 | Na12Nb4O16 | 12.076 | 8 | −315.01045 |  | 0.0917 |
| VASP | r2scan+rvv10 | 600 | Na12Nb4O16 | 11.863 | 6 | −315.07825 | −0.010 | 0.0251 |
| VASP | r2scan+rvv10 | 600 | Na12Nb4O16 | 11.863 | 24 | −315.07959 | 0.126 | 0.0250 |
| VASP | r2scan+rvv10 (spin) | 500 | As2Cs6O6S2 | 26.224 | 6 | −264.08632 |  | 0.1192 |
| VASP | r2scan+rvv10 | 600 | As2Cs6O6S2 | 25.347 | 5 | −264.12217 | −0.035 | 0.0204 |
| VASP | r2scan+rvv10 | 600 | As2Cs6O6S2 | 25.347 | 22 | −264.12978 | −0.021 | 0.0218 |
| VASP | r2scan+rvv10 (spin) | 500 | Cs6V2S2O6 | 26.348 | 6 | −274.84337 |  | 0.6112 |
| VASP | r2scan+rvv10 | 600 | Cs6V2S2O6 | 25.267 | 5 | −274.97888 | −0.008 | 0.0088 |
| VASP | r2scan+rvv10 | 600 | Cs6V2S2O6 | 25.267 | 22 | −274.97997 | 0.009 | 0.0088 |
| VASP | r2scan+rvv10 (spin) | 500 | Cs12As4S12 | 36.608 | 4 | −498.41929 |  | 0.0487 |
| VASP | r2scan+rvv10 | 600 | Cs12As4S12 | 35.023 | 3 | −498.52018 | 0.025 | 0.0142 |
| VASP | r2scan+rvv10 | 600 | Cs12As4S12 | 35.023 | 10 | −498.52606 | 0.045 | 0.0147 |
| VASP | r2scan+rvv10 (spin) | 500 | Cs8Nb8O24 | 18.853 | 5 | −666.88690 |  | 0.0535 |
| VASP | r2scan+rvv10 | 600 | Cs8Nb8O24 | 18.565 | 4 | −666.98255 | 0.006 | 0.0180 |
| VASP | r2scan+rvv10 | 600 | Cs8Nb8O24 | 18.565 | 15 | −666.98409 | 0.011 | 0.0182 |
| VASP | r2scan+rvv10 (spin) | 500 | Cs12P4O16 | 22.087 | 5 | −519.88487 |  | 0.0466 |
| VASP | r2scan+rvv10 | 600 | Cs12P4O16 | 21.500 | 5 | −519.95219 | −0.046 | 0.0123 |
| VASP | r2scan+rvv10 | 600 | Cs12P4O16 | 21.500 | 12 | −519.95267 | 0.006 | 0.0138 |
| VASP | r2scan+rvv10 (spin) | 500 | Cs8S4O16 | 20.219 | 6 | −392.22580 |  | 0.1029 |
| VASP | r2scan+rvv10 | 600 | Cs8S4O16 | 19.586 | 5 | −392.36311 | 0.080 | 0.0259 |
| VASP | r2scan+rvv10 | 600 | Cs8S4O16 | 19.586 | 16 | −392.36359 | 0.042 | 0.0255 |
